# A search for the full decomposition for S1: Al5N3P2O12

Its self-consistent runs, the preliminary ones and those for corrections included. Energies and band edges depend on the cutoff and k-points, and different programs and functionals share no zero
| Program | Functional | Cutoff (eV) | Cell | Å³/atom | k-points | Energy (eV) | Pressure (GPa) | Largest force (eV/Å) |
| --- | --- | --- | --- | --- | --- | --- | --- | --- |
| VASP | r2scan+rvv10 (spin) | 500 | N4 | 22.291 | 15 | −36.05273 |  | 0.8849 |
| VASP | r2scan+rvv10 | 600 | N4 | 20.298 | 9 | −36.10098 | 0.019 | 0.0264 |
| VASP | r2scan+rvv10 | 600 | N4 | 20.013 | 9 | −36.10137 | 0.050 | 0.0315 |
| VASP | r2scan+rvv10 | 600 | N4 | 20.013 | 39 | −36.10162 | −0.013 | 0.0309 |
| VASP | r2scan+rvv10 (spin) | 500 | Al4O6 | 8.514 | 13 | −95.09788 |  | 0.0294 |
| VASP | r2scan+rvv10 | 600 | Al4O6 | 8.441 | 10 | −95.10422 | 0.030 | 0.0027 |
| VASP | r2scan+rvv10 | 600 | Al4O6 | 8.441 | 32 | −95.10554 | 0.064 | 0.0028 |
| VASP | r2scan+rvv10 (spin) | 500 | P6N10 | 12.344 | 12 | −150.25717 |  | 0.0940 |
| VASP | r2scan+rvv10 | 600 | P6N10 | 12.199 | 10 | −150.32296 | −0.011 | 0.0269 |
| VASP | r2scan+rvv10 | 600 | P6N10 | 12.199 | 39 | −150.32300 | −0.020 | 0.0254 |
| VASP | r2scan+rvv10 (spin) | 500 | Al6P6O24 | 13.251 | 6 | −335.39724 |  | 0.1017 |
| VASP | r2scan+rvv10 | 600 | Al6P6O24 | 12.320 | 6 | −335.66631 | −0.069 | 0.0265 |
| VASP | r2scan+rvv10 | 600 | Al6P6O24 | 12.320 | 18 | −335.66631 | −0.081 | 0.0267 |
| VASP | r2scan+rvv10 (spin) | 500 | Al3P3O12 | 13.005 | 7 | −167.78869 |  | 0.0432 |
| VASP | r2scan+rvv10 | 600 | Al3P3O12 | 12.498 | 7 | −167.84799 | 0.056 | 0.0208 |
| VASP | r2scan+rvv10 | 600 | Al3P3O12 | 12.498 | 17 | −167.84807 | 0.032 | 0.0203 |
| VASP | r2scan+rvv10 (spin) | 500 | Al2N2 | 10.408 | 21 | −38.05245 |  | 0.0016 |
| VASP | r2scan+rvv10 | 600 | Al2N2 | 10.348 | 15 | −38.04971 | 0.057 | 0.0006 |
| VASP | r2scan+rvv10 | 600 | Al2N2 | 10.348 | 56 | −38.05494 | 0.065 | 0.0033 |
| VASP | r2scan+rvv10 (spin) | 500 | Al1P1 | 20.524 | 10 | −16.97331 |  | 0.0000 |
| VASP | r2scan+rvv10 | 600 | Al1P1 | 20.480 | 8 | −16.91002 | 0.009 | 0.0000 |
| VASP | r2scan+rvv10 | 600 | Al1P1 | 20.480 | 29 | −16.99750 | −0.356 | 0.0000 |
